# Thermodynamic integration for GeRh2: GeRh8Au3

Its self-consistent runs, the preliminary ones and those for corrections included. Energies and band edges depend on the program, functional, cutoff and k-points
| Program | Functional | Cutoff (eV) | Cell | Å³/atom | k-points | Energy (eV) | Pressure (GPa) | Largest force (eV/Å) |
| --- | --- | --- | --- | --- | --- | --- | --- | --- |
| VASP | r2scan+rvv10 | 600 | Rh8Ge4 | 13.794 | 60 | −243.19091 | −0.109 | 0.0534 |
| VASP | r2scan+rvv10 | 600 | Rh16Ge8 | 18.116 | 31 | −463.31080 | −8.735 | 3.3335 |
| VASP | r2scan+rvv10 | 600 | Rh16Ge8 | 13.723 | 32 | −484.03692 | 6.047 | 2.7181 |
| VASP | r2scan+rvv10 | 600 | Rh16Ge8 | 15.486 | 28 | −466.03753 | 12.181 | 8.4401 |
| VASP | r2scan+rvv10 | 600 | Rh16Ge8 | 14.978 | 32 | −474.21906 | 2.896 | 7.4459 |
| VASP | r2scan+rvv10 | 600 | Rh16Ge8 | 18.126 | 31 | −464.16313 | −2.885 | 6.5197 |
| VASP | r2scan+rvv10 | 600 | Rh16Ge8 | 15.022 | 32 | −479.23483 | −4.755 | 3.8048 |
| VASP | r2scan+rvv10 | 600 | Rh16Ge8 | 16.065 | 28 | −473.98901 | −7.637 | 3.5237 |
| VASP | r2scan+rvv10 | 600 | Rh16Ge8 | 14.989 | 32 | −479.61020 | −5.922 | 3.8098 |
| VASP | r2scan+rvv10 | 600 | Rh16Ge8 | 18.166 | 31 | −464.27156 | −5.692 | 5.5804 |
| VASP | r2scan+rvv10 | 600 | Rh16Ge8 | 14.846 | 32 | −481.53125 | −7.062 | 2.9775 |
| VASP | r2scan+rvv10 | 600 | Rh16Ge8 | 14.109 | 28 | −484.31225 | −2.415 | 2.0533 |
| VASP | r2scan+rvv10 | 600 | Rh16Ge8 | 14.576 | 32 | −481.31663 | −3.567 | 3.9238 |
| VASP | r2scan+rvv10 | 600 | Rh16Ge8 | 14.106 | 31 | −484.17834 | −1.302 | 2.5519 |
| VASP | r2scan+rvv10 | 600 | Rh16Ge8 | 18.906 | 32 | −460.92525 | −3.639 | 5.8502 |
| VASP | r2scan+rvv10 | 600 | Rh16Ge8 | 14.719 | 28 | −481.29297 | −3.714 | 3.2358 |
| VASP | r2scan+rvv10 | 600 | Rh16Ge8 | 18.101 | 32 | −464.19139 | −3.291 | 4.8759 |
| VASP | r2scan+rvv10 | 600 | Rh16Ge8 | 16.817 | 31 | −465.89718 | −1.825 | 7.8462 |
| VASP | r2scan+rvv10 | 600 | Rh16Ge8 | 17.438 | 32 | −466.92800 | −8.109 | 4.6562 |
